# A pull to the peak of the stress for S81: NaB4SbF16

Its self-consistent runs. A gap that is reported also takes in k-points off these meshes
| Program | Functional | Cutoff (eV) | Cell | Å³/atom | k-points | Energy (eV) | Band edges on its mesh (eV) | Pressure (GPa) | Largest force (eV/Å) |
| --- | --- | --- | --- | --- | --- | --- | --- | --- | --- |
| Our DFT code | r2scan+rvv10 | 500 | Na2Sb2B8F32 | 12.171 | 19 | −43160.17033 | −0.3067 6.1757 | 0.011 | 0.0010 |
| Our DFT code | r2scan+rvv10 | 500 | Na2Sb2B8F32 | 12.293 | 19 | −43160.16732 | −0.3904 6.0808 | −0.259 | 0.0024 |
| Our DFT code | r2scan+rvv10 | 500 | Na2Sb2B8F32 | 12.293 | 19 | −43160.16530 | −0.4226 6.0336 | −0.280 | 0.0018 |
| Our DFT code | r2scan+rvv10 | 500 | Na2Sb2B8F32 | 12.170 | 19 | −43160.16501 | −0.3175 6.1331 | −0.008 | 0.0011 |
| Our DFT code | r2scan+rvv10 | 500 | Na2Sb2B8F32 | 12.170 | 19 | −43160.16806 | −0.3104 6.1801 | 0.036 | 0.0016 |
| Our DFT code | r2scan+rvv10 | 500 | Na2Sb2B8F32 | 12.170 | 19 | −43160.16595 | −0.3037 6.1872 | 0.031 | 0.0021 |
| Our DFT code | r2scan+rvv10 | 500 | Na2Sb2B8F32 | 12.218 | 19 | −43160.17149 | −0.3464 6.1257 | −0.100 | 0.0016 |
| Our DFT code | r2scan+rvv10 | 500 | Na2Sb2B8F32 | 12.217 | 19 | −43160.17150 | −0.3456 6.1270 | −0.099 | 0.0019 |
| Our DFT code | r2scan+rvv10 | 500 | Na2Sb2B8F32 | 12.514 | 19 | −43160.10799 | −0.5779 5.9389 | −0.403 | 0.0009 |
| Our DFT code | r2scan+rvv10 | 500 | Na2Sb2B8F32 | 12.460 | 19 | −43160.10985 | −0.5404 5.9835 | −0.291 | 0.0014 |
| Our DFT code | r2scan+rvv10 | 500 | Na2Sb2B8F32 | 12.464 | 19 | −43160.11008 | −0.5452 5.9815 | −0.295 | 0.0011 |
| Our DFT code | r2scan+rvv10 | 500 | Na2Sb2B8F32 | 12.466 | 19 | −43160.11008 | −0.5484 5.9787 | −0.300 | 0.0018 |
| Our DFT code | r2scan+rvv10 | 500 | Na2Sb2B8F32 | 12.788 | 19 | −43159.95774 | −0.7720 5.7886 | −0.376 | 0.0008 |
| Our DFT code | r2scan+rvv10 | 500 | Na2Sb2B8F32 | 12.835 | 19 | −43159.96076 | −0.8004 5.7594 | −0.448 | 0.0015 |
| Our DFT code | r2scan+rvv10 | 500 | Na2Sb2B8F32 | 12.846 | 19 | −43159.96196 | −0.8028 5.7590 | −0.449 | 0.0018 |
| Our DFT code | r2scan+rvv10 | 500 | Na2Sb2B8F32 | 12.840 | 19 | −43159.96214 | −0.7962 5.7661 | −0.433 | 0.0010 |
| Our DFT code | r2scan+rvv10 | 500 | Na2Sb2B8F32 | 13.200 | 19 | −43159.78864 | −1.0096 5.5819 | −0.471 | 0.0016 |
| Our DFT code | r2scan+rvv10 | 500 | Na2Sb2B8F32 | 13.193 | 19 | −43159.78910 | −1.0061 5.5835 | −0.449 | 0.0017 |
| Our DFT code | r2scan+rvv10 | 500 | Na2Sb2B8F32 | 13.188 | 19 | −43159.78926 | −1.0009 5.5859 | −0.424 | 0.0016 |
| Our DFT code | r2scan+rvv10 | 500 | Na2Sb2B8F32 | 13.161 | 19 | −43159.78867 | −0.9669 5.5999 | −0.240 | 0.0008 |
| Our DFT code | r2scan+rvv10 | 500 | Na2Sb2B8F32 | 13.187 | 19 | −43159.79068 | −0.9926 5.5899 | −0.372 | 0.0026 |
| Our DFT code | r2scan+rvv10 | 500 | Na2Sb2B8F32 | 13.184 | 19 | −43159.79121 | −0.9848 5.5923 | −0.333 | 0.0017 |
| Our DFT code | r2scan+rvv10 | 500 | Na2Sb2B8F32 | 13.183 | 19 | −43159.79119 | −0.9808 5.5906 | −0.315 | 0.0009 |
| Our DFT code | r2scan+rvv10 | 500 | Na2Sb2B8F32 | 13.184 | 19 | −43159.79133 | −0.9811 5.5900 | −0.323 | 0.0019 |
| Our DFT code | r2scan+rvv10 | 500 | Na2Sb2B8F32 | 12.655 | 19 | −43160.04168 | −0.6794 5.8700 | −0.391 | 0.0016 |
| Our DFT code | r2scan+rvv10 | 500 | Na2Sb2B8F32 | 12.649 | 19 | −43160.04167 | −0.6750 5.8738 | −0.382 | 0.0016 |
| Our DFT code | r2scan+rvv10 | 500 | Na2Sb2B8F32 | 13.022 | 19 | −43159.87686 | −0.9069 5.6695 | −0.458 | 0.0010 |
| Our DFT code | r2scan+rvv10 | 500 | Na2Sb2B8F32 | 13.018 | 19 | −43159.87689 | −0.9050 5.6699 | −0.451 | 0.0017 |
| Our DFT code | r2scan+rvv10 | 500 | Na2Sb2B8F32 | 12.929 | 19 | −43159.91999 | −0.8521 5.7168 | −0.445 | 0.0007 |
| Our DFT code | r2scan+rvv10 | 500 | Na2Sb2B8F32 | 13.105 | 19 | −43159.83303 | −0.9565 5.6258 | −0.453 | 0.0012 |
| Our DFT code | r2scan+rvv10 | 500 | Na2Sb2B8F32 | 13.105 | 19 | −43159.83293 | −0.9568 5.6245 | −0.452 | 0.0017 |
